# HSE06 in a strained film for S24: Zn4HI7

Its self-consistent runs, the preliminary ones and those for corrections included. Energies and band edges depend on the cutoff and k-points, and different programs and functionals share no zero. A gap that is reported also takes in k-points off these meshes
| Program | Functional | Cutoff (eV) | Cell | Å³/atom | k-points | Energy (eV) | Band edges on its mesh (eV) | Pressure (GPa) | Largest force (eV/Å) |
| --- | --- | --- | --- | --- | --- | --- | --- | --- | --- |
| Our DFT code | r2scan+rvv10 | 500 | Zn8H2I14 | 35.831 | 18 | −132004.97064 | 3.2018 6.6999 | −0.100 | 0.0007 |
| Our DFT code | r2scan+rvv10 | 500 | Zn8H2I14 | 36.191 | 18 | −132004.95963 | 3.0911 6.5708 | −0.224 | 0.0009 |
| Our DFT code | r2scan+rvv10 | 500 | Zn8H2I14 | 36.191 | 18 | −132004.96487 | 3.0872 6.5857 | −0.181 | 0.0006 |
| Our DFT code | r2scan+rvv10 | 500 | Zn8H2I14 | 36.191 | 18 | −132004.95552 | 3.0699 6.5634 | −0.251 | 0.0017 |
| Our DFT code | r2scan+rvv10 | 500 | Zn8H2I14 | 35.831 | 18 | −132004.96669 | 3.1950 6.6885 | −0.094 | 0.0009 |
| Our DFT code | r2scan+rvv10 | 500 | Zn8H2I14 | 35.731 | 18 | −132004.97202 | 3.2391 6.7446 | −0.018 | 0.0015 |
| Our DFT code | r2scan+rvv10 | 500 | Zn8H2I14 | 35.930 | 18 | −132004.96254 | 3.1649 6.6533 | −0.180 | 0.0017 |
| Our DFT code | hse06 | 500 | Zn8H2I14 | 35.831 | 3 | −131843.79635 | 2.8414 6.9461 |  |  |
| Our DFT code | r2scan+rvv10 | 500 | Zn8H2I14 | 35.731 | 7 | −132004.97026 | 3.2392 6.7446 |  |  |
| Our DFT code | r2scan+rvv10 | 500 | Zn8H2I14 | 35.831 | 7 | −132004.96897 | 3.2020 6.7000 |  |  |
| Our DFT code | r2scan+rvv10 | 500 | Zn8H2I14 | 35.930 | 7 | −132004.96083 | 3.1650 6.6533 |  |  |
| Our DFT code | hse06 | 500 | Zn8H2I14 | 35.731 | 3 | −131843.77853 | 2.8787 7.0011 |  |  |
| Our DFT code | hse06 | 500 | Zn8H2I14 | 35.831 | 3 | −131843.79456 | 2.8407 6.9567 |  |  |
| Our DFT code | hse06 | 500 | Zn8H2I14 | 35.930 | 3 | −131843.80431 | 2.8031 6.9105 |  |  |
